# Thermal expansion and heat capacity: Ba3Ta4Ga13, polymorph F1-4

Ba3Ta4Ga13 is treated as an alloy, with no charges.

Thermal expansion and heat capacity of polymorph F1-4, from harmonic phonons in the learned potential
| At 300 K | Value | Error bar | The bar covers |
| --- | --- | --- | --- |
| Volume expansion, first order (10⁻⁶/K) | 42.5 | ±4.7 | supercell, mesh and strain; the two theories |
| Volume expansion, quasi-harmonic over volume (10⁻⁶/K) | 47.2 | ±4.7 | the two theories; the fit's range |
| Grüneisen parameter, αBV/Cv | 1.41 | ±0.16 | supercell, mesh and strain; the two theories |
| Cp (J/(K mol of atoms)) | 24.56 | ±0.10 | supercell, mesh and strain; the expansion's bar |
| Vibrational entropy (J/(K mol of atoms)) | 40.79 | ±0.01 | supercell, mesh and strain |
| Static bulk modulus (GPa) | 61.2 | ±0.1 | supercell, mesh and strain |
| Bulk modulus, quasi-harmonic over volume (GPa) | 55.8 | ±0.3 | the fit's range |
| Cp (J/(g K)) | 0.240 | ±0.001 | supercell, mesh and strain; the expansion's bar |
| Debye temperature of the hot limit, from the mean square frequency (K) | 248 | not calculated | nothing |

Linear expansion of F1-4 at 300 K, to first order (10⁻⁶/K)
| Run | Along a | Along b | Along c | Least principal value | Middle | Greatest |
| --- | --- | --- | --- | --- | --- | --- |
| Main | 17.6 | 13.2 | 11.8 | 11.8 | 13.2 | 17.6 |
| Repeated with other settings | 17.3 | 12.3 | 13.0 | 12.3 | 13.0 | 17.3 |

Against temperature
| T (K) | Volume expansion, first order (10⁻⁶/K) | Volume expansion, quasi-harmonic over volume (10⁻⁶/K) | Cp, first order (J/(g K)) | Bulk modulus, quasi-harmonic over volume (GPa) |
| --- | --- | --- | --- | --- |
| 100 | 34.0 | 35.7 | 0.187 | 59.2 |
| 200 | 41.0 | 44.1 | 0.229 | 57.6 |
| 300 | 42.5 | 47.2 | 0.240 | 55.8 |
| 400 | 43.1 | 49.4 | 0.246 | 54.1 |
| 600 | 43.6 | 53.6 | 0.251 | 50.4 |
| 900 | 43.7 | 60.7 | 0.257 | 44.8 |

Sources of the error bar on the first-order volume expansion of F1-4, added in quadrature
| Source | Arithmetic | Change (10⁻⁶/K) |
| --- | --- | --- |
| supercell, mesh and strain | 42.62 − 42.55 | 0.07 |
| the two theories | 47.22 − 42.55 | 4.67 |

Limits and warnings
No bar covers anharmonicity beyond the quasi-harmonic level or the functional's error.
Values above room temperature assume that the phase survives. The electrons' heat capacity is left out.

Wall time and hardware
The relaxation and the phonons at rest, under strain and at each volume, with their tests, in the learned potential, for F1-4 (40 atoms in the cell): 142 s on one H100 and 20 CPU cores, both shared with up to five other calculations.
